# The insertion of one atom for S3: RbMgAuBr4

Its self-consistent runs, the preliminary ones and those for corrections included. Energies and band edges depend on the cutoff and k-points, and different programs and functionals share no zero
| Program | Functional | Cutoff (eV) | Cell | Å³/atom | k-points | Energy (eV) | Pressure (GPa) | Largest force (eV/Å) |
| --- | --- | --- | --- | --- | --- | --- | --- | --- |
| VASP | r2scan+rvv10 | 600 | Rb4Mg4Au4Br16H1 | 34.787 | 4 | −523.48534 | −3.154 | 1.3280 |
| VASP | r2scan+rvv10 (spin) | 600 | Rb4Mg4Au4Br16H1 | 34.787 | 4 | −523.49478 | −3.161 | 1.3302 |
| VASP | r2scan+rvv10 (spin) | 600 | Rb4Mg4Au4Br16H1 | 34.787 | 4 | −523.49478 | −3.155 | 1.3302 |
| VASP | r2scan+rvv10 | 600 | Rb4Mg4Au4Br16H1 | 29.563 | 4 | −525.76964 | 0.040 | 0.0779 |
| VASP | r2scan+rvv10 | 600 | Rb4Mg4Au4Br16H1 | 29.537 | 4 | −525.77244 | −0.001 | 0.0185 |
| VASP | r2scan+rvv10 | 600 | Rb4Mg4Au4Br16H1 | 34.712 | 4 | −523.17161 | −2.721 | 3.0608 |
| VASP | r2scan+rvv10 (spin) | 600 | Rb4Mg4Au4Br16H1 | 34.712 | 4 | −523.26158 | −2.731 | 3.0662 |
| VASP | r2scan+rvv10 (spin) | 600 | Rb4Mg4Au4Br16H1 | 34.712 | 4 | −523.26158 | −2.732 | 3.0645 |
| VASP | r2scan+rvv10 (spin) | 600 | Rb4Mg4Au4Br16H1 | 29.424 | 4 | −525.90232 | −0.018 | 0.1015 |
| VASP | r2scan+rvv10 (spin) | 600 | Rb4Mg4Au4Br16H1 | 29.412 | 4 | −525.90423 | 0.020 | 0.0098 |
| VASP | r2scan+rvv10 (spin) | 600 | Rb4Mg4Au4Br16H1 | 29.414 | 4 | −525.90436 | 0.003 | 0.0037 |
| VASP | r2scan+rvv10 (spin) | 600 | Rb4Mg4Au4Br16H1 | 29.414 | 10 | −525.90641 | −0.003 | 0.0051 |
| VASP | r2scan+rvv10 | 600 | Rb4Mg4Au4Br16 | 29.833 | 4 | −523.32207 | 0.033 | 0.0024 |
| VASP | r2scan+rvv10 | 600 | Rb4Mg4Au4Br16 | 29.833 | 10 | −523.32472 | 0.008 | 0.0056 |
| VASP | r2scan+rvv10 (spin) | 600 | Rb4Mg4Au4Br16 | 29.862 | 4 | −523.32185 | −0.016 | 0.0323 |
| VASP | r2scan+rvv10 (spin) | 600 | Rb4Mg4Au4Br16 | 29.879 | 4 | −523.32155 | −0.042 | 0.0359 |
| VASP | r2scan+rvv10 | 600 | Rb4Mg4Au4Br16 | 29.862 | 10 | −523.32449 | −0.024 | 0.0299 |
